# Excerpts of the magnetic runs: Ba5MgZnFeAgBr18 (part 4 of 4)

These runs are our DFT code's, and start from VASP's structure. Unless another functional is named they are based on r²SCAN, with a Hubbard U where the polymorph has one.

The nominal charges in Ba5MgZnFeAgBr18 are Ba +2, Mg +2, Zn +2, Fe +2, Ag +2 and Br -1.

The order that is called the lowest from here on, polymorph S361
ud in 100/011/002
It lies 0.015 meV a primitive cell above ud in 110/020/001, and is taken because a near-tie goes to the earlier supercell in a fixed list, and to parallel spins.

Heisenberg fit, E = −Σ J s·s′ over pairs of unit spins within 15.06 Å, polymorph S361: 20 orders, rms energy 0.151 meV, rms miss of an order that is left out 0.002 meV
pair   distance (Å)  pairs a cell  J (meV)  error (meV)
Fe–Fe  9.41–9.41     1             -0.108   0.001
Fe–Fe  9.45–9.45     1             -0.010   0.001
Fe–Fe  9.91–9.91     1             0.003    0.001
Fe–Fe  12.82–12.82   1             0.001    0.001
Fe–Fe  13.23–13.23   1             -0.001   0.001
Fe–Fe  13.55–13.55   1             -0.001   0.001
Fe–Fe  13.78–13.78   1             -0.000   0.001
Fe–Fe  13.84–13.84   1             -0.007   0.001
Fe–Fe  14.14–14.14   1             -0.002   0.001

Our DFT code, HSE06, polymorph S361, the lowest order, run in supercell 100/011/002
Crystal: 54 atoms, lattice volume = 1753.234 Å³
Magnetization: 0.0000 μB (233.0000 up, 233.0000 down)
Absolute magnetization: 10.1494 μB (∫|ρ↑−ρ↓|, with the PAW one-centre terms)
E sigma→0 (E₀):  -194529.541124 eV

Our DFT code, HSE06, polymorph S361, a rival (uu in 100/011/002), run in supercell 100/011/002
Crystal: 54 atoms, lattice volume = 1753.234 Å³
Magnetization: 10.0000 μB (238.0000 up, 228.0000 down)
Absolute magnetization: 10.1800 μB (∫|ρ↑−ρ↓|, with the PAW one-centre terms)
E sigma→0 (E₀):  -194529.540769 eV

That rival above the lowest order, polymorph S361. It is the closest among the orders that fit one supercell with the lowest, kept their moments before the hybrid and differ from it in the fitted pairs' alignments. The hybrid's difference is rounded to a hundredth of a meV
functional  meV a primitive cell
r²SCAN+U    0.229
HSE06       0.180
other orders that lie below that rival in r²SCAN+U and weren't run in HSE06: 19, the nearest within 0.001 meV of the lowest

Classical Monte Carlo on the fitted couplings, without anisotropy, polymorph S361. The order parameter m is the root of the spins' share in their strongest wavevector, and the other columns are the largest cell's. χ is from the net moment's mean square with nothing subtracted, so in a cell with a net moment it grows with the cell
T (K)  m, 512 spins  m, 1000 spins  m, 3584 spins  C (k_B a spin)  χ (μB/T a spin)  net moment / saturation  wavevector
0.105  0.873         0.875          0.878          1.35            1.31             0.003                    0.5 0.5 0
0.14   0.833         0.828          0.830          1.10            1.27             0.003                    0.5 0.5 0
0.185  0.760         0.766          0.772          1.16            1.4              0.004                    0.5 0.5 0
0.246  0.646         0.660          0.666          1.30            1.27             0.005                    0.5 0.5 0
0.326  0.355         0.407          0.439          1.33            1.22             0.005                    0.5 0.5 0
0.433  0.254         0.207          0.131          1.22            1.51             0.007                    0.438 0.5 0
0.575  0.199         0.153          0.086          0.67            1.61             0.008                    0.5 0.5 0.071
0.763  0.167         0.124          0.072          0.64            1.47             0.009                    0.438 0.5 0.929

Peaks in that Monte Carlo, polymorph S361
spins  peak of m's variance (K)  maximum of smoothed C (K)  its height (k_B a spin)
512    0.3                       0.404                      1.30
1000   0.33                      0.326                      1.37
3584   0.34                      0.35                       1.40
peak of m's variance for 8 sets of couplings drawn from the fit's errors, each cooled through half as many temperatures, 512 spins (K): 0.29, 0.29, 0.32, 0.25, 0.25, 0.33, 0.37, 0.22
their standard deviation (K): 0.05
m at the lowest temperature (0.0207 K), from the smallest cell to the largest: 0.978, 0.978, 0.978
the largest cell's strongest wavevector at the 40 temperatures below the peak: 0.5 0.5 0 at 40
its highest m there: 0.978

The lowest order after its own relaxation in r²SCAN+U+D4, polymorph S361. A supercell has its own k-mesh, so this energy doesn't compare with the primitive cell's
state         atoms  volume (Å³ an atom)  space group  E (eV)         gap (eV)  moments (μB)
lowest order  54     32.467               P1           -194970.79191  1.284     Fe +3.98,-3.98 Br |m| 0.00 to 0.12 Ag -0.00,+0.00



Our DFT code, the lowest of the runs with spin–orbit coupling, polymorph S361. Fully relativistic potentials give this energy a zero of its own.
  R²SCAN+U gives a shell that isn't half full too little orbital moment, in an f shell by several times, so its orbital and total
  moments here are unreliable
Magnetization: |M| = 0.0000 μB,  M = (+0.0000, +0.0000, -0.0000) μB
E sigma→0 (E₀):  -194685.701878 eV
--- Hubbard shell moments (per corrected site; Tr N in electrons; μ in μ_B) ---
  shell 0 (Fe): Tr N=5.9450  μ_S=(+2.8604, -2.6329, -1.0502)  μ_L=(+0.0811, -0.0722, -0.0270)  μ=(+2.9416, -2.7051, -1.0772)
  shell 1 (Ag): Tr N=9.9587  μ_S=(-0.0003, +0.0002, +0.0001)  μ_L=(-0.0000, -0.0000, +0.0000)  μ=(-0.0003, +0.0002, +0.0001)
  shell 2 (Fe): Tr N=5.9450  μ_S=(-2.8604, +2.6329, +1.0502)  μ_L=(-0.0811, +0.0722, +0.0270)  μ=(-2.9416, +2.7051, +1.0772)
  shell 3 (Ag): Tr N=9.9587  μ_S=(+0.0003, -0.0002, -0.0001)  μ_L=(+0.0000, +0.0000, -0.0000)  μ=(+0.0003, -0.0002, -0.0001)



Our DFT code, high-frequency dielectric tensor by linear response in HSE06, polymorph S361, and the hybrid's share of exact exchange
  3.482   -0.027    0.043
 -0.027    3.512    0.005
  0.043    0.005    3.441
3 / trace = 3 / 10.435 = 0.287
Our DFT code warned that the k-mesh looks too coarse for this response.

On the structure relaxed in r2SCAN+EpsX+D4, polymorph S361 (54 atoms, P1, 32.079 Å³ an atom). The gaps are between the points of a coarse k-mesh, and so are upper limits
method and order                E (eV)         gap (eV)  net moment (μB)  moments (μB)
r2SCAN+EpsX+D4, lowest order    -194950.4844   3.661     0.0              Fe +4.07,-4.07 Br |m| 0.00 to 0.13 Ag +0.00,-0.00
r2SCAN+EpsX+D4, parallel spins  -194950.48413  3.644     10.0             Fe +4.07,+4.07 Br |m| 0.00 to 0.13 Ag +0.00,+0.00
HSE06+D4, lowest order          -194542.35587  2.195     0.0              Fe +3.95,-3.95 Br |m| 0.00 to 0.15 Ag +0.00,-0.00

The lowest order's own cell after that relaxation, and its moments over 0.3 μB, polymorph S361
a =   9.4071   0.0260   0.0067  (Å; length 9.407)
b =  -1.4563   9.1994   9.8352  (Å; length 13.545)
c =   0.1118  -9.5285   9.8245  (Å; length 13.687)
element  fractional position   moment (μB)
Fe       0.6013 0.3912 0.8285  +4.07
Fe       0.6013 0.8912 0.3285  -4.07

Starting structure, polymorph S40 (state S27), as r²SCAN+rVV10 relaxed it
atoms  volume (Å³ an atom)
54     31.736

Our DFT code, linear response in r²SCAN+U, polymorph S40, in a first state, with U in = Ag 4.0 eV, Fe 4.0 eV, cell repeated 1×1×1
Crystal: 54 atoms, lattice volume = 1713.763 Å³
Fe (atom 2 and its equivalents): n₀ = 5.9358, χ₀ = -0.3325 eV⁻¹, χ = -0.1397 eV⁻¹, U = 4.145 eV
Fe (atom 3 and its equivalents): n₀ = 5.9358, χ₀ = -0.3326 eV⁻¹, χ = -0.1397 eV⁻¹, U = 4.146 eV
Ag (atom 42 and its equivalents): n₀ = 9.9699, χ₀ = -0.0057 eV⁻¹, χ = -0.0052 eV⁻¹, U = 17.421 eV
Ag (atom 43 and its equivalents): n₀ = 9.9700, χ₀ = -0.0057 eV⁻¹, χ = -0.0052 eV⁻¹, U = 17.423 eV

Mean energy of the shell's filled levels (eV), polymorph S40, and the U at which r²SCAN+U meets HSE06: U in + (HSE06 − at U in) / (at U in + 1 − at U in)
element  measured from                       HSE06   at U in  at U in + 1  U (eV)
Ag       the mean of the filled Br p levels  -0.451  -1.703   -2.176       1.35

Our DFT code, linear response in r²SCAN+U, polymorph S40, in the lowest state of the search below, with U in = Ag 1.35 eV, Fe 4.15 eV, cell repeated 1×1×1
Crystal: 54 atoms, lattice volume = 1713.763 Å³
Fe (atom 2 and its equivalents): n₀ = 5.9330, χ₀ = -0.3400 eV⁻¹, χ = -0.1397 eV⁻¹, U = 4.208 eV
Fe (atom 3 and its equivalents): n₀ = 5.9329, χ₀ = -0.3324 eV⁻¹, χ = -0.1395 eV⁻¹, U = 4.151 eV
Ag (atom 42 and its equivalents): n₀ = 9.9613, χ₀ = -0.0097 eV⁻¹, χ = -0.0085 eV⁻¹, U = 12.858 eV
Ag (atom 43 and its equivalents): n₀ = 9.9613, χ₀ = -0.0096 eV⁻¹, χ = -0.0085 eV⁻¹, U = 12.898 eV

Mean energy of the shell's filled levels (eV), polymorph S40, and the U at which r²SCAN+U meets HSE06: U in + (HSE06 − at U in) / (at U in + 1 − at U in)
element  measured from                       HSE06   at U in  at U in + 1  U (eV)
Ag       the mean of the filled Br p levels  -0.451  -0.463   -0.927       1.32

U by element, polymorph S40. The U used comes from the state before the last search, as the mean over that element's sites, and the last column is how far it moves when recalculated in that search's lowest state
element  U used (eV)  from              change (eV)
Ag       1.35         matched to HSE06  -0.03
Fe       4.15         linear response   0.03

Occupation-matrix control in r²SCAN+U, polymorph S40, Fe with 6 electrons: 9 of 9 starts converged (the shell has 5 high-spin fillings), and the lowest 9 are listed
start                         above lowest (eV an ion)  gap (eV)  moments (μB)
↑ z2 xz yz x2-y2 xy, ↓ yz     0.0000                    1.19      Fe +4.01,+4.01 Br |m| 0.00 to 0.12 Ag +0.01,+0.01
↑ z2 xz yz x2-y2 xy, ↓ z2     0.0000                    1.21      Fe +4.01,+4.01 Br |m| 0.00 to 0.12 Ag +0.01,+0.01
↑ z2 xz yz x2-y2 xy, ↓ x2-y2  0.0000                    1.20      Fe +4.01,+4.01 Br |m| 0.00 to 0.12 Ag +0.01,+0.01
↑ z2 xz yz xy, ↓ xz xy        0.3609                    0.03      Fe +3.48,+3.48 Ag -0.10,-0.10
↑ z2 xz yz x2-y2 xy, ↓ xy     0.3646                    0.03      Fe +3.47,+3.47 Ag -0.10,-0.10
↑ z2 xz yz xy, ↓ yz xy        0.3647                    0.03      Fe +3.47,+3.48 Ag -0.10,-0.10
↑ z2 xz yz x2-y2 xy, ↓ xz     0.3685                    0.02      Fe +3.49,+3.49 Ag -0.11,-0.11
↑ z2 xz xy, ↓ z2 xz xy        1.5736                    0.10      Fe +0.27,+0.27 Ag +0.10,+0.10
↑ xz yz xy, ↓ xz yz xy        1.5743                    0.06      Fe +0.07,+0.06 Br |m| 0.00 to 0.12 Ag +0.14,+0.14

Occupation-matrix control in r²SCAN+U, polymorph S40, Ag with 10 electrons: 1 of 1 starts converged (the shell has 1 high-spin filling), and the lowest 1 are listed
start                                     above lowest (eV an ion)  gap (eV)  moments (μB)
↑ z2 xz yz x2-y2 xy, ↓ z2 xz yz x2-y2 xy  0.0000                    1.20      Fe +4.01,+4.01 Br |m| 0.00 to 0.12 Ag +0.01,+0.01

U-ramping in r²SCAN+U, polymorph S40
share of U  E (eV)         gap (eV)
0           -194969.48751  0.72
0.1         -194969.13606  0.764
0.2         -194968.79105  0.817
0.4         -194968.12141  0.945
0.6         -194967.48034  1.084
0.8         -194966.86877  1.153
1           -194966.28679  1.202

The routes to the ground state at that U, polymorph S40. Each is named for its start, which the run is free to leave. The fillings tried have the nominal charge's count of electrons, or one within an electron of it. Where none of them beat the state that the search began with, an element's lowest filling is that state's
route                          E (eV)         gap (eV)  moments (μB)
lowest of all                  -194966.28679  1.202     Fe +4.01,+4.01 Br |m| 0.00 to 0.12 Ag +0.01,+0.01
each element's lowest filling  -194966.28679  1.202     Fe +4.01,+4.01 Br |m| 0.00 to 0.12 Ag +0.01,+0.01
Our code's search              -194966.28679  1.201     Fe +4.01,+4.01 Br |m| 0.00 to 0.12 Ag +0.01,+0.01
U-ramping                      -194966.28679  1.202     Fe +4.01,+4.01 Br |m| 0.00 to 0.12 Ag +0.01,+0.01

The state that goes on, after relaxation of the cell and atoms in r²SCAN+U+D4, polymorph S40
state      atoms  volume (Å³ an atom)  space group  E (eV)         gap (eV)  moments (μB)
filling 1  54     32.195               P1           -194971.30262  1.179     Fe +4.03,+4.03 Br |m| 0.00 to 0.12 Ag +0.01,+0.01

The primitive cell to which the supercells and wavevectors below refer, and its spins, polymorph S40
a =   9.4400   0.0065  -0.0427  (Å; length 9.440)
b =  -0.1250  12.4671   0.0070  (Å; length 12.468)
c =  -0.7244  -0.0632  14.7754  (Å; length 14.793)
element  fractional position   moment (μB)
Fe       0.9219 0.4316 0.7960  +4.03
Fe       0.9219 0.9316 0.2961  +4.03

Collinear spin orders in r²SCAN+U, polymorph S40: the lowest 14 of 18, each against parallel spins in its own supercell (rows of the matrix on the primitive cell)
supercell    spins  above parallel (meV a primitive cell)  gap (eV)
200/010/001  uddu   -0.330                                 1.18
100/010/001  ud     -0.248                                 1.18
100/011/002  uudd   -0.248                                 1.17
100/011/002  uuud   -0.234                                 1.17
100/011/002  uddu   -0.232                                 1.18
101/011/002  uudd   -0.182                                 1.17
101/010/002  uudd   -0.176                                 1.17
110/020/001  uudd   -0.174                                 1.18
200/010/001  uuud   -0.170                                 1.17
101/011/002  uddu   -0.165                                 1.17
101/010/002  uuud   -0.151                                 1.17
101/011/002  uuud   -0.150                                 1.17
110/020/001  uuud   -0.150                                 1.17
100/020/001  uudd   -0.131                                 1.18

The order that is called the lowest from here on, polymorph S40
uddu in 200/010/001

Heisenberg fit, E = −Σ J s·s′ over pairs of unit spins within 15.1 Å, polymorph S40: 18 orders, rms energy 0.188 meV, rms miss of an order that is left out 0.089 meV
pair   distance (Å)  pairs a cell  J (meV)         error (meV)
Fe–Fe  9.44–9.44     2             -0.007          0.006
Fe–Fe  9.66–9.66     2             -0.029          0.007
Fe–Fe  9.69–9.69     2             -0.026          0.007
Fe–Fe  12.47–12.47   2             -0.006          0.006
Fe–Fe  13.18–13.19   2             not determined
Fe–Fe  13.29–13.29   2             not determined
Fe–Fe  13.76–13.76   2             not determined
Fe–Fe  13.82–13.82   2             not determined
Fe–Fe  14.79–14.79   2             -0.006          0.006

Our DFT code, HSE06, polymorph S40, the lowest order, run in supercell 200/010/001
Crystal: 108 atoms, lattice volume = 3477.068 Å³
Magnetization: 0.0000 μB (466.0000 up, 466.0000 down)
Absolute magnetization: 20.3355 μB (∫|ρ↑−ρ↓|, with the PAW one-centre terms)
E sigma→0 (E₀):  -389059.623517 eV

Our DFT code, HSE06, polymorph S40, a rival (ud in 100/010/001), run in supercell 200/010/001
Crystal: 108 atoms, lattice volume = 3477.068 Å³
Magnetization: 0.0000 μB (466.0000 up, 466.0000 down)
Absolute magnetization: 20.3494 μB (∫|ρ↑−ρ↓|, with the PAW one-centre terms)
E sigma→0 (E₀):  -389059.623299 eV

That rival above the lowest order, polymorph S40. It is the closest among the orders that fit one supercell with the lowest, kept their moments before the hybrid and differ from it in the fitted pairs' alignments. The hybrid's difference is rounded to a hundredth of a meV
functional  meV a primitive cell
r²SCAN+U    0.082
HSE06       0.110

No Monte Carlo for polymorph S40, as the fit doesn't determine the couplings: it misses an order that is left out by over two fifths of the rms energy
range of the orders' energies, a spin, over k_B (K): 1.92

The lowest order after its own relaxation in r²SCAN+U+D4, polymorph S40. A supercell has its own k-mesh, so this energy doesn't compare with the primitive cell's
state         atoms  volume (Å³ an atom)  space group  E (eV)         gap (eV)  moments (μB)
lowest order  108    32.195               P1           -389942.60595  1.181     Fe +4.03,-4.03,-4.03,+4.03 Br |m| 0.00 to 0.12 Ag +0.01,-0.01,-0.01,+0.01



Our DFT code, the lowest of the runs with spin–orbit coupling, polymorph S40. Fully relativistic potentials give this energy a zero of its own.
  R²SCAN+U gives a shell that isn't half full too little orbital moment, in an f shell by several times, so its orbital and total
  moments here are unreliable
Magnetization: |M| = 0.0000 μB,  M = (+0.0000, +0.0000, -0.0000) μB
E sigma→0 (E₀):  -389372.318370 eV
--- Hubbard shell moments (per corrected site; Tr N in electrons; μ in μ_B) ---
  shell 0 (Fe): Tr N=5.9267  μ_S=(+3.2546, -0.3371, -2.3805)  μ_L=(+0.0656, -0.0057, -0.0470)  μ=(+3.3202, -0.3428, -2.4275)
  shell 1 (Fe): Tr N=5.9267  μ_S=(-3.2546, +0.3371, +2.3805)  μ_L=(-0.0656, +0.0057, +0.0469)  μ=(-3.3202, +0.3428, +2.4275)
  shell 2 (Ag): Tr N=9.9639  μ_S=(+0.0036, -0.0004, -0.0026)  μ_L=(+0.0001, -0.0001, +0.0000)  μ=(+0.0038, -0.0005, -0.0026)
  shell 3 (Ag): Tr N=9.9639  μ_S=(-0.0036, +0.0004, +0.0026)  μ_L=(-0.0001, +0.0001, -0.0000)  μ=(-0.0038, +0.0005, +0.0026)
  shell 4 (Fe): Tr N=5.9267  μ_S=(-3.2546, +0.3371, +2.3805)  μ_L=(-0.0656, +0.0057, +0.0470)  μ=(-3.3202, +0.3428, +2.4275)
  (the other shells' lines are left out)

Our DFT code, high-frequency dielectric tensor by linear response in HSE06, polymorph S40, and the hybrid's share of exact exchange
  3.530   -0.092    0.002
 -0.092    3.458   -0.043
  0.002   -0.043    3.505
3 / trace = 3 / 10.493 = 0.286
Our DFT code warned that the k-mesh looks too coarse for this response.

On the structure relaxed in r2SCAN+EpsX+D4, polymorph S40 (108 atoms, P1, 31.818 Å³ an atom). The gaps are between the points of a coarse k-mesh, and so are upper limits
method and order                E (eV)         gap (eV)  net moment (μB)  moments (μB)
r2SCAN+EpsX+D4, lowest order    -389902.06309  3.436     0.0              Fe +4.13,-4.13,-4.13,+4.13 Br |m| 0.00 to 0.11 Ag +0.00,-0.00,-0.00,+0.00
r2SCAN+EpsX+D4, parallel spins  -389902.0623   3.432     20.0             Fe +4.13,+4.13,+4.13,+4.13 Br |m| 0.00 to 0.11 Ag +0.00,+0.00,+0.00,+0.00
HSE06+D4, lowest order          -389085.52222  1.944     0.0              Fe +4.01,-4.01,-4.01,+4.01 Br |m| 0.00 to 0.12 Ag +0.01,-0.01,-0.01,+0.01

The lowest order's own cell after that relaxation, and its moments over 0.3 μB, polymorph S40
a =  -0.1313  12.4117   0.0076  (Å; length 12.412)
b =  -0.6933  -0.0614  14.7219  (Å; length 14.738)
c =  18.8087   0.0028  -0.0490  (Å; length 18.809)
element  fractional position   moment (μB)
Fe       0.4307 0.7947 0.4588  +4.13
Fe       0.9307 0.2947 0.4589  -4.13
Fe       0.4307 0.7947 0.9588  -4.13
Fe       0.9307 0.2947 0.9589  +4.13

Starting structure, polymorph S43, as r²SCAN+rVV10 relaxed it
atoms  volume (Å³ an atom)
54     31.437

Our DFT code, linear response in r²SCAN+U, polymorph S43, in a first state, with U in = Ag 4.0 eV, Fe 4.0 eV, cell repeated 1×1×1
Crystal: 54 atoms, lattice volume = 1697.578 Å³
Fe (atom 2 and its equivalents): n₀ = 5.9464, χ₀ = -0.3194 eV⁻¹, χ = -0.1377 eV⁻¹, U = 4.125 eV
Fe (atom 3 and its equivalents): n₀ = 5.9384, χ₀ = -0.3180 eV⁻¹, χ = -0.1376 eV⁻¹, U = 4.121 eV
Ag (atom 42 and its equivalents): n₀ = 9.9724, χ₀ = -0.0046 eV⁻¹, χ = -0.0043 eV⁻¹, U = 18.022 eV
Ag (atom 43 and its equivalents): n₀ = 9.9665, χ₀ = -0.0063 eV⁻¹, χ = -0.0056 eV⁻¹, U = 20.274 eV

Mean energy of the shell's filled levels (eV), polymorph S43, and the U at which r²SCAN+U meets HSE06: U in + (HSE06 − at U in) / (at U in + 1 − at U in)
element  measured from                       HSE06   at U in  at U in + 1  U (eV)
Ag       the mean of the filled Br p levels  -0.469  -1.725   -2.199       1.35

Our DFT code, linear response in r²SCAN+U, polymorph S43, in the lowest state of the search below, with U in = Ag 1.35 eV, Fe 4.12 eV, cell repeated 1×1×1
Crystal: 54 atoms, lattice volume = 1697.578 Å³
Fe (atom 2 and its equivalents): n₀ = 5.9452, χ₀ = -0.3193 eV⁻¹, χ = -0.1376 eV⁻¹, U = 4.126 eV
Fe (atom 3 and its equivalents): n₀ = 5.9355, χ₀ = -0.3155 eV⁻¹, χ = -0.1371 eV⁻¹, U = 4.122 eV
Ag (atom 42 and its equivalents): n₀ = 9.9656, χ₀ = -0.0069 eV⁻¹, χ = -0.0063 eV⁻¹, U = 14.794 eV
Ag (atom 43 and its equivalents): n₀ = 9.9571, χ₀ = -0.0106 eV⁻¹, χ = -0.0091 eV⁻¹, U = 14.739 eV

Mean energy of the shell's filled levels (eV), polymorph S43, and the U at which r²SCAN+U meets HSE06: U in + (HSE06 − at U in) / (at U in + 1 − at U in)
element  measured from                       HSE06   at U in  at U in + 1  U (eV)
Ag       the mean of the filled Br p levels  -0.469  -0.483   -0.948       1.32

U by element, polymorph S43. The U used comes from the state before the last search, as the mean over that element's sites, and the last column is how far it moves when recalculated in that search's lowest state
element  U used (eV)  from              change (eV)
Ag       1.35         matched to HSE06  -0.03
Fe       4.12         linear response   0.0

Occupation-matrix control in r²SCAN+U, polymorph S43, Fe with 6 electrons: 9 of 9 starts converged (the shell has 5 high-spin fillings), and the lowest 9 are listed
start                         above lowest (eV an ion)  gap (eV)  moments (μB)
↑ z2 xz yz x2-y2 xy, ↓ z2     0.0000                    1.56      Fe +4.00,+4.01 Br |m| 0.00 to 0.12 Ag +0.00,+0.01
↑ z2 xz yz x2-y2 xy, ↓ x2-y2  0.0000                    1.57      Fe +4.00,+4.01 Br |m| 0.00 to 0.12 Ag +0.00,+0.01
↑ z2 xz yz x2-y2 xy, ↓ xy     0.4893                    0.14      Fe +3.43,+3.41 Br |m| 0.00 to 0.11 Ag -0.01,-0.06
↑ z2 xz yz x2-y2 xy, ↓ yz     0.5040                    0.06      Fe +3.49,+3.44 Br |m| 0.00 to 0.13 Ag -0.01,-0.07
↑ z2 xz yz x2-y2 xy, ↓ xz     0.5440                    0.06      Fe +3.49,+3.44 Br |m| 0.00 to 0.13 Ag -0.01,-0.07
↑ z2 yz xy, ↓ z2 yz xy        1.4959                    0.40      Fe +1.67,+1.63 Br |m| 0.00 to 0.11 Ag -0.00,-0.03
↑ xz yz xy, ↓ xz yz xy        1.6268                    0.32      Fe +0.45,+0.48 Ag +0.00,+0.03
↑ z2 xz yz xy, ↓ xz yz        1.9019                    0.48      Fe +1.77,+1.74 Br |m| 0.00 to 0.12 Ag -0.00,-0.02
↑ z2 xz yz xy, ↓ yz xy        1.9376                    0.13      Fe +1.85,+1.86 Br |m| 0.00 to 0.13 Ag -0.00,-0.04

Occupation-matrix control in r²SCAN+U, polymorph S43, Ag with 10 electrons: 1 of 1 starts converged (the shell has 1 high-spin filling), and the lowest 1 are listed
start                                     above lowest (eV an ion)  gap (eV)  moments (μB)
↑ z2 xz yz x2-y2 xy, ↓ z2 xz yz x2-y2 xy  0.0000                    1.56      Fe +4.00,+4.01 Br |m| 0.00 to 0.12 Ag +0.00,+0.01

U-ramping in r²SCAN+U, polymorph S43
share of U  E (eV)         gap (eV)
0           -194969.32223  1.026
0.1         -194968.98441  1.106
0.2         -194968.65318  1.191
0.4         -194968.01074  1.388
0.6         -194967.39493  1.524
0.8         -194966.80481  1.54
1           -194966.2387   1.562

The routes to the ground state at that U, polymorph S43. Each is named for its start, which the run is free to leave. The fillings tried have the nominal charge's count of electrons, or one within an electron of it. Where none of them beat the state that the search began with, an element's lowest filling is that state's
route                          E (eV)        gap (eV)  moments (μB)
lowest of all                  -194966.2387  1.564     Fe +4.00,+4.01 Br |m| 0.00 to 0.12 Ag +0.00,+0.01
each element's lowest filling  -194966.2387  1.564     Fe +4.00,+4.01 Br |m| 0.00 to 0.12 Ag +0.00,+0.01
Our code's search              -194966.2387  1.563     Fe +4.00,+4.01 Br |m| 0.00 to 0.12 Ag +0.00,+0.01
U-ramping                      -194966.2387  1.562     Fe +4.00,+4.01 Br |m| 0.00 to 0.12 Ag +0.00,+0.01

The state that goes on, after relaxation of the cell and atoms in r²SCAN+U+D4, polymorph S43
state      atoms  volume (Å³ an atom)  space group  E (eV)         gap (eV)  moments (μB)
filling 1  54     32.007               P1           -194971.33071  1.525     Fe +4.03,+4.02 Br |m| 0.00 to 0.12 Ag +0.00,+0.01

The primitive cell to which the supercells and wavevectors below refer, and its spins, polymorph S43
a =  12.7126   0.0118  -0.0081  (Å; length 12.713)
b =   6.2910  11.6944  -0.0123  (Å; length 13.279)
c =   5.7512  -3.0847  11.6303  (Å; length 13.336)
element  fractional position   moment (μB)
Fe       0.3202 0.6765 0.9890  +4.03
Fe       0.3568 0.1365 0.4770  +4.03



Heisenberg fit, E = −Σ J s·s′ over pairs of unit spins within 14.68 Å, polymorph S43: 22 orders, rms energy 0.150 meV, rms miss of an order that is left out 0.071 meV
pair   distance (Å)  pairs a cell  J (meV)         error (meV)
Fe–Fe  9.17–9.17     1             not determined
Fe–Fe  9.23–9.23     1             not determined
Fe–Fe  9.49–9.49     1             not determined
Fe–Fe  9.61–9.61     1             not determined
Fe–Fe  9.67–9.67     1             not determined
Fe–Fe  10.22–10.22   1             not determined
Fe–Fe  12.71–12.71   2             -0.006          0.005
Fe–Fe  13.28–13.28   2             -0.005          0.005
Fe–Fe  13.33–13.34   4             -0.010          0.004
Fe–Fe  13.91–13.91   2             -0.009          0.005
Fe–Fe  14.48–14.48   2             -0.006          0.005

Our DFT code, HSE06, polymorph S43, the lowest order, run in supercell 200/010/001
Crystal: 108 atoms, lattice volume = 3456.763 Å³
Magnetization: 0.0000 μB (466.0000 up, 466.0000 down)
Absolute magnetization: 20.3908 μB (∫|ρ↑−ρ↓|, with the PAW one-centre terms)
E sigma→0 (E₀):  -389059.404937 eV

Our DFT code, HSE06, polymorph S43, a rival (ud in 100/010/001), run in supercell 200/010/001
Crystal: 108 atoms, lattice volume = 3456.763 Å³
Magnetization: 0.0000 μB (466.0000 up, 466.0000 down)
Absolute magnetization: 20.3402 μB (∫|ρ↑−ρ↓|, with the PAW one-centre terms)
E sigma→0 (E₀):  -389059.406169 eV


No Monte Carlo for polymorph S43, as the fit doesn't determine the couplings: it misses an order that is left out by over two fifths of the rms energy
range of the orders' energies, a spin, over k_B (K): 1.74

The lowest order after its own relaxation in r²SCAN+U+D4, polymorph S43. A supercell has its own k-mesh, so this energy doesn't compare with the primitive cell's
state         atoms  volume (Å³ an atom)  space group  E (eV)         gap (eV)  moments (μB)
lowest order  108    32.007               P1           -389942.60906  1.536     Fe +4.03,+4.02,-4.03,-4.02 Br |m| 0.00 to 0.12 Ag +0.00,+0.01,-0.00,-0.01


Our DFT code, the lowest of the runs with spin–orbit coupling, polymorph S43. Fully relativistic potentials give this energy a zero of its own.
  R²SCAN+U gives a shell that isn't half full too little orbital moment, in an f shell by several times, so its orbital and total
  moments here are unreliable
Magnetization: |M| = 0.0000 μB,  M = (+0.0000, +0.0000, -0.0000) μB
E sigma→0 (E₀):  -389372.286177 eV
--- Hubbard shell moments (per corrected site; Tr N in electrons; μ in μ_B) ---
  shell 0 (Fe): Tr N=5.9402  μ_S=(+0.7188, +3.2291, -2.3107)  μ_L=(+0.0148, +0.0532, -0.0441)  μ=(+0.7336, +3.2824, -2.3548)
  shell 1 (Fe): Tr N=5.9330  μ_S=(+0.7198, +3.2341, -2.3141)  μ_L=(+0.0109, +0.0621, -0.0373)  μ=(+0.7307, +3.2962, -2.3515)
  shell 2 (Ag): Tr N=9.9682  μ_S=(+0.0000, +0.0001, -0.0001)  μ_L=(+0.0000, +0.0000, +0.0000)  μ=(+0.0001, +0.0002, -0.0001)
  shell 3 (Ag): Tr N=9.9600  μ_S=(+0.0008, +0.0039, -0.0029)  μ_L=(-0.0006, +0.0001, -0.0003)  μ=(+0.0003, +0.0041, -0.0032)
  shell 4 (Fe): Tr N=5.9402  μ_S=(-0.7188, -3.2291, +2.3107)  μ_L=(-0.0148, -0.0532, +0.0441)  μ=(-0.7336, -3.2824, +2.3548)
  (the other shells' lines are left out)

Our DFT code, high-frequency dielectric tensor by linear response in HSE06, polymorph S43, and the hybrid's share of exact exchange
  3.508   -0.064    0.004
 -0.064    3.535   -0.001
  0.004   -0.001    3.512
3 / trace = 3 / 10.555 = 0.284
Our DFT code warned that the k-mesh looks too coarse for this response.

On the structure relaxed in r2SCAN+EpsX+D4, polymorph S43 (108 atoms, P1, 31.622 Å³ an atom). The gaps are between the points of a coarse k-mesh, and so are upper limits
method and order                E (eV)         gap (eV)  net moment (μB)  moments (μB)
r2SCAN+EpsX+D4, lowest order    -389902.29071  3.83      0.0              Fe +4.14,+4.14,-4.14,-4.14 Br |m| 0.00 to 0.12 Ag +0.00,+0.00,-0.00,-0.00
r2SCAN+EpsX+D4, parallel spins  -389902.29044  3.826     20.0             Fe +4.14,+4.14,+4.14,+4.14 Br |m| 0.00 to 0.12 Ag +0.00,+0.00,+0.00,+0.00
HSE06+D4, lowest order          -389085.36167  2.322     0.0              Fe +4.03,+4.03,-4.03,-4.03 Br |m| 0.00 to 0.13 Ag +0.00,+0.01,-0.00,-0.01

